# A search for the whole electrode reaction for F2-1: TaVAu2O6

Its self-consistent runs, the preliminary ones and those for corrections included. Energies and band edges depend on the cutoff and k-points, and different programs and functionals share no zero
| Program | Functional | Cutoff (eV) | Cell | Å³/atom | k-points | Energy (eV) | Pressure (GPa) | Largest force (eV/Å) |
| --- | --- | --- | --- | --- | --- | --- | --- | --- |
| VASP | r2scan+rvv10 (spin) | 500 | Au4O6 | 13.332 | 12 | −233.86840 |  | 0.1084 |
| VASP | r2scan+rvv10 | 600 | Au4O6 | 12.980 | 10 | −233.91432 | 0.124 | 0.0066 |
| VASP | r2scan+rvv10 | 600 | Au4O6 | 12.980 | 44 | −233.91464 | 0.140 | 0.0081 |
| VASP | r2scan+rvv10 (spin) | 500 | Ta8V8O40 | 16.388 | 5 | −921.61437 |  | 0.3401 |
| VASP | r2scan+rvv10 | 600 | Ta8V8O40 | 15.836 | 4 | −921.91395 | −0.046 | 0.0164 |
| VASP | r2scan+rvv10 | 600 | Ta8V8O40 | 15.836 | 13 | −921.91415 | −0.034 | 0.0148 |
| VASP | r2scan+rvv10 (spin) | 500 | Li3Au1 | 15.498 | 8 | −63.04954 |  | 0.0000 |
| VASP | r2scan+rvv10 | 600 | Li3Au1 | 15.122 | 10 | −63.08870 | 0.014 | 0.0000 |
| VASP | r2scan+rvv10 | 600 | Li3Au1 | 15.122 | 72 | −63.06380 | −0.080 | 0.0000 |
| VASP | r2scan+rvv10 (spin) | 500 | Li2O1 | 7.961 | 16 | −19.90133 |  | 0.0000 |
| VASP | r2scan+rvv10 | 600 | Li2O1 | 7.968 | 10 | −19.90801 | 0.002 | 0.0000 |
| VASP | r2scan+rvv10 | 600 | Li2O1 | 7.968 | 35 | −19.90823 | 0.003 | 0.0000 |
| VASP | r2scan+rvv10 (spin) | 500 | Ta2V4 | 14.876 | 8 | −165.28642 |  | 0.0000 |
| VASP | r2scan+rvv10 (spin) | 600 | Ta2V4 | 14.814 | 10 | −165.38000 | 0.073 | 0.0000 |
| VASP | r2scan+rvv10 (spin) | 600 | Ta2V4 | 14.820 | 10 | −165.37960 | −0.022 | 0.0000 |
| VASP | r2scan+rvv10 | 500 | Ta2V4 | 14.814 | 20 | −165.30993 |  | 0.0000 |
| VASP | r2scan+rvv10 (spin) | 500 | Ta2V4 | 14.814 | 20 | −165.30998 |  | 0.0000 |
| VASP | r2scan+rvv10 (spin) | 500 | Ta2V4 | 14.814 | 20 | −165.31020 |  | 0.0000 |
| VASP | r2scan+rvv10 (spin) | 500 | Ta2V4 | 14.814 | 40 | −165.30990 |  | 0.0000 |
| VASP | r2scan+rvv10 (spin) | 500 | Ta4V8 | 14.814 | 32 | −330.61939 |  | 0.0020 |
| VASP | r2scan+rvv10 (spin) | 500 | Ta2V4 | 14.814 | 22 | −165.30974 |  | 0.0000 |
| VASP | r2scan+rvv10 (spin) | 500 | Ta2V4 | 14.814 | 22 | −165.30983 |  | 0.0000 |
| VASP | r2scan+rvv10 (spin) | 600 | Ta2V4 | 14.814 | 29 | −165.37267 | −0.095 | 0.0000 |
| VASP | r2scan+rvv10 (spin) | 500 | Ta30 | 18.439 | 5 | −1521.45746 |  | 0.0846 |
| VASP | r2scan+rvv10 | 600 | Ta30 | 18.267 | 7 | −1521.84155 | −0.011 | 0.0128 |
| VASP | r2scan+rvv10 (spin) | 500 | Ta30 | 18.267 | 12 | −1521.55462 |  | 0.0530 |
| VASP | r2scan+rvv10 | 500 | Ta30 | 18.267 | 12 | −1521.55464 |  | 0.0527 |
| VASP | r2scan+rvv10 | 600 | Ta30 | 18.267 | 18 | −1521.74567 | −0.029 | 0.0365 |
| VASP | r2scan+rvv10 (spin) | 500 | Au4Li8 | 15.184 | 12 | −235.22812 |  | 0.0516 |
| VASP | r2scan+rvv10 | 600 | Au4Li8 | 14.967 | 16 | −235.32771 | 0.003 | 0.0212 |
| VASP | r2scan+rvv10 (spin) | 500 | Au4Li8 | 14.967 | 36 | −235.15783 |  | 0.0260 |
| VASP | r2scan+rvv10 | 500 | Au4Li8 | 14.967 | 36 | −235.15782 |  | 0.0258 |
| VASP | r2scan+rvv10 | 600 | Au4Li8 | 14.967 | 54 | −235.21170 | −0.127 | 0.0268 |
| VASP | r2scan+rvv10 (spin) | 500 | Li5Au2 | 15.244 | 18 | −121.87519 |  | 0.0355 |
| VASP | r2scan+rvv10 | 600 | Li5Au2 | 15.053 | 23 | −121.94699 | −0.044 | 0.0092 |
| VASP | r2scan+rvv10 | 600 | Li5Au2 | 15.053 | 134 | −121.90435 | −0.083 | 0.0269 |
| VASP | r2scan+rvv10 (spin) | 500 | Li8Au3 | 15.236 | 14 | −184.82295 |  | 0.0404 |
| VASP | r2scan+rvv10 | 600 | Li8Au3 | 15.047 | 18 | −184.98823 | 0.012 | 0.0182 |
| VASP | r2scan+rvv10 | 600 | Li8Au3 | 15.047 | 82 | −184.93563 | 0.007 | 0.0486 |

Further known sources of error: forms, sites, paths or phases that the search missed.
